# Searches of neighbouring compositions: Sc3Si2As3F32

DFT here is VASP in r²SCAN+rVV10. “The potential” is a learned interatomic potential.

ScAs3F18, as DFT relaxed it:
P-1; a 5.264, b 7.257, c 8.366, α 113.6, β 104.7, γ 96.9
Sc 1c 0.000 0.500 0.000
As 1a 0.000 0.000 0.000
As 2i 0.668 0.670 0.355
F 2i 0.757 0.980 0.097
F 2i 0.601 0.362 0.862
F 2i 0.757 0.969 0.805
F 2i 0.414 0.648 0.441
F 2i 0.619 0.407 0.235
F 2i 0.069 0.305 0.467
F 2i 0.905 0.682 0.222
F 2i 0.710 0.928 0.422
F 2i 0.960 0.716 0.904
Sc has 6 F at 2.02–2.03 Å; As has 6 F at 1.68–1.91 Å.

The relaxation of ScAs3F18 on the coarser k-mesh, printed by the script:
step   energy/eV  volume/Å³  force/(eV/Å)  pressure/GPa  cycles
   1  -164.50031    284.938        0.7442         3.104       8
   2  -164.52109    279.274        0.7491         3.311      12
   3  -164.61318    270.837        0.2649         0.749      13
   4  -164.63317     276.06        0.1333        -0.503      11
   5  -164.63721    276.979        0.0664        -0.061      10
   6  -164.64709    274.455        0.0483         0.121      12
   7  -164.64744    274.088        0.0171        -0.012      10

VASP's OSZICAR for ScAs3F18, on the final 5×4×3 k-mesh:
       N       E                     dE             d eps       ncg     rms          rms(c)
DAV:   1    -0.164663162504E+03   -0.16466E+03   -0.35784E+00  9922   0.195E+01    0.171E+00
DAV:   2    -0.164650281356E+03    0.12881E-01   -0.31397E-01 12624   0.419E+00    0.894E-01
DAV:   3    -0.164648109265E+03    0.21721E-02   -0.36169E-02 12614   0.161E+00    0.330E-01
DAV:   4    -0.164648379286E+03   -0.27002E-03   -0.66583E-03 12520   0.759E-01    0.148E-01
DAV:   5    -0.164648426126E+03   -0.46840E-04   -0.83353E-04 11786   0.234E-01    0.346E-02
DAV:   6    -0.164648426244E+03   -0.11819E-06   -0.73406E-05 10408   0.101E-01    0.119E-02
DAV:   7    -0.164648423951E+03    0.22927E-05   -0.11287E-05  5918   0.395E-02
   1 F= -.16464842E+03 E0= -.16464842E+03  d E =-.109245E-53

ScAsF8, as DFT relaxed it:
P-1; a 5.298, b 5.516, c 10.621, α 103.2, β 90.6, γ 91.7
Sc 1e 0.500 0.500 0.000
Sc 1a 0.000 0.000 0.000
As 2i 0.253 0.085 0.680
F 2i 0.125 0.951 0.816
F 2i 0.521 0.938 0.705
F 2i 0.878 0.163 0.426
F 2i 0.618 0.655 0.184
F 2i 0.986 0.253 0.698
F 2i 0.302 0.228 0.055
F 2i 0.804 0.290 0.978
F 2i 0.385 0.234 0.574
Sc has 6 F at 1.99–2.03 Å; As has 6 F at 1.69–1.89 Å.

The relaxation of ScAsF8 on the coarser k-mesh, printed by the script:
step   energy/eV  volume/Å³  force/(eV/Å)  pressure/GPa  cycles
   1  -161.61428    316.411        0.6794         1.939      11
   2  -161.61259     310.12        0.6908         2.501      14
   3  -161.69125    312.774        0.1037         0.278      13
   4  -161.69472    311.828        0.0136          0.07      13
   5  -161.69434    311.534         0.086        -0.164      11
   6  -161.69668    311.741        0.0492        -0.144      14
   7  -161.69811    310.678         0.057        -0.192      13
   8  -161.69159    307.638         0.131        -0.621      12
   9  -161.70003    309.229        0.0184        -0.017      11
  10  -161.70314    307.514        0.0553        -0.092      11
  11  -161.70512    307.529        0.0313         0.055      11
  12  -161.71077    305.508        0.0356         0.086      10
  13  -161.71499    301.832         0.084        -0.062      12
  14  -161.71797    303.003        0.0331         0.122      12
  15  -161.71862    301.925        0.0112         0.092      12

VASP's OSZICAR for ScAsF8, on the final 5×4×3 k-mesh:
       N       E                     dE             d eps       ncg     rms          rms(c)
DAV:   1    -0.161877639849E+03   -0.16188E+03   -0.31967E+00 10380   0.205E+01    0.247E+00
DAV:   2    -0.161721241146E+03    0.15640E+00   -0.52933E-01 11476   0.823E+00    0.883E-01
DAV:   3    -0.161719690954E+03    0.15502E-02   -0.10565E-01 11409   0.252E+00    0.567E-01
DAV:   4    -0.161720217935E+03   -0.52698E-03   -0.25378E-02 11788   0.196E+00    0.281E-01
DAV:   5    -0.161718991386E+03    0.12265E-02   -0.10242E-02 12194   0.103E+00    0.120E-01
DAV:   6    -0.161718763267E+03    0.22812E-03   -0.12213E-03 10740   0.408E-01    0.509E-02
DAV:   7    -0.161718675897E+03    0.87369E-04   -0.25796E-04 12375   0.182E-01    0.153E-02
DAV:   8    -0.161718638063E+03    0.37834E-04   -0.69765E-05  9884   0.117E-01    0.167E-02
DAV:   9    -0.161718630492E+03    0.75720E-05   -0.70641E-05  9468   0.625E-02    0.681E-03
DAV:  10    -0.161718635987E+03   -0.54955E-05   -0.66467E-06  5028   0.288E-02
   1 F= -.16171864E+03 E0= -.16171864E+03  d E =-.163586E-25

ScAs2F13, as DFT relaxed it:
P21/m; a 7.013, b 7.486, c 9.148, α 90.0, β 104.9, γ 90.0
Sc 2a 0.000 0.500 0.000
As 2e 0.516 0.750 0.856
As 2e 0.123 0.750 0.364
F 4f 0.354 0.920 0.799
F 4f 0.715 0.919 0.928
F 2e 0.314 0.750 0.279
F 2e 0.901 0.750 0.404
F 2e 0.403 0.250 0.304
F 2e 0.509 0.250 0.964
F 4f 0.783 0.421 0.519
F 4f 0.992 0.418 0.788
F 2e 0.931 0.250 0.044
Sc has 6 F at 2.00–2.03 Å; As has 6 F at 1.69–1.89 Å.

The relaxation of ScAs2F13 on the coarser k-mesh, printed by the script:
step   energy/eV  volume/Å³  force/(eV/Å)  pressure/GPa  cycles
   1  -245.08294    475.188        0.6774         2.518      11
   2   -245.0849    465.742        0.7049         2.951      15
   3  -245.23292    466.005        0.1266         0.425      13
   4  -245.23738    464.009        0.0227         0.037      12

VASP's OSZICAR for ScAs2F13, on the final 4×3×3 k-mesh:
       N       E                     dE             d eps       ncg     rms          rms(c)
DAV:   1    -0.245363733979E+03   -0.24536E+03   -0.50671E+00  6900   0.183E+01    0.264E+00
DAV:   2    -0.245237240955E+03    0.12649E+00   -0.68209E-01  7816   0.722E+00    0.106E+00
DAV:   3    -0.245238771783E+03   -0.15308E-02   -0.12552E-01  8340   0.220E+00    0.623E-01
DAV:   4    -0.245240102097E+03   -0.13303E-02   -0.22108E-02  8672   0.143E+00    0.285E-01
DAV:   5    -0.245238893355E+03    0.12087E-02   -0.70696E-03  8476   0.753E-01    0.812E-02
DAV:   6    -0.245239090270E+03   -0.19692E-03   -0.15007E-03  8488   0.310E-01    0.703E-02
DAV:   7    -0.245239098049E+03   -0.77796E-05   -0.22511E-04  7808   0.163E-01    0.194E-02
DAV:   8    -0.245239068303E+03    0.29746E-04   -0.66347E-05  6712   0.494E-02    0.624E-03
DAV:   9    -0.245239041207E+03    0.27096E-04   -0.62356E-06  3536   0.235E-02    0.277E-03
DAV:  10    -0.245239031604E+03    0.96034E-05   -0.28866E-06  3472   0.189E-02    0.958E-04
DAV:  11    -0.245239027790E+03    0.38135E-05   -0.16750E-06  3354   0.138E-02
   1 F= -.24523903E+03 E0= -.24523903E+03  d E =-.271844E-11

Sc3As2F19, as DFT relaxed it:
P-1; a 6.856, b 6.864, c 7.198, α 91.8, β 90.1, γ 90.0
Sc 2i 0.500 0.217 0.930
Sc 1a 0.000 0.000 0.000
As 1b 0.000 0.000 0.500
As 1h 0.500 0.500 0.500
F 2i 0.208 0.807 0.061
F 2i 0.751 0.003 0.507
F 2i 0.208 0.195 0.945
F 2i 0.006 0.894 0.730
F 2i 0.994 0.771 0.399
F 2i 0.503 0.065 0.164
F 2i 0.676 0.607 0.639
F 2i 0.503 0.707 0.349
F 1e 0.500 0.500 0.000
F 2i 0.323 0.609 0.635
Sc has 6 F at 1.99–2.09 Å; As has 6 F at 1.71–1.83 Å.

The relaxation of Sc3As2F19 on the coarser k-mesh, printed by the script:
step   energy/eV  volume/Å³  force/(eV/Å)  pressure/GPa  cycles
   1  -200.56611    341.916        0.6787         1.815      11
   2  -200.57395    335.114        0.6812         2.248      11
   3  -200.64869    339.177        0.1046         0.066      13
   4  -200.65096    338.537         0.031         0.079      15

VASP's OSZICAR for Sc3As2F19, on the final 4×4×3 k-mesh:
       N       E                     dE             d eps       ncg     rms          rms(c)
DAV:   1    -0.200829220046E+03   -0.20083E+03   -0.40200E+00 11024   0.188E+01    0.267E+00
DAV:   2    -0.200651812963E+03    0.17741E+00   -0.60290E-01 11872   0.864E+00    0.903E-01
DAV:   3    -0.200652179948E+03   -0.36699E-03   -0.10061E-01 11672   0.247E+00    0.593E-01
DAV:   4    -0.200652727070E+03   -0.54712E-03   -0.22958E-02 11896   0.165E+00    0.258E-01
DAV:   5    -0.200651922082E+03    0.80499E-03   -0.79876E-03 12352   0.883E-01    0.115E-01
DAV:   6    -0.200651836021E+03    0.86061E-04   -0.12131E-03 11808   0.373E-01    0.636E-02
DAV:   7    -0.200651804226E+03    0.31795E-04   -0.19830E-04 11433   0.169E-01    0.170E-02
DAV:   8    -0.200651805719E+03   -0.14928E-05   -0.81617E-05 10392   0.720E-02    0.103E-02
DAV:   9    -0.200651803829E+03    0.18904E-05   -0.57345E-06  5105   0.303E-02
   1 F= -.20065180E+03 E0= -.20065180E+03  d E =-.916342E-21

Sc2As3F21, as DFT relaxed it:
P1; a 5.553, b 5.556, c 24.240, α 90.1, β 90.1, γ 92.5
Sc 0.693 0.642 0.942
Sc 0.193 0.142 0.942
Sc 0.192 0.141 0.442
Sc 0.692 0.641 0.442
As 0.373 0.459 0.812
As 0.953 0.878 0.692
As 0.374 0.459 0.573
As 0.870 0.959 0.312
As 0.453 0.379 0.192
As 0.876 0.961 0.073
F 0.443 0.893 0.942
F 0.290 0.215 0.862
F 0.199 0.634 0.853
F 0.137 0.364 0.772
F 0.857 0.586 0.692
F 0.958 0.873 0.621
F 0.140 0.365 0.613
F 0.468 0.695 0.613
F 0.931 0.904 0.921
F 0.943 0.393 0.942
F 0.432 0.404 0.964
F 0.619 0.543 0.862
F 0.467 0.693 0.772
F 0.960 0.872 0.763
F 0.568 0.263 0.786
F 0.245 0.974 0.692
F 0.744 0.086 0.692
F 0.570 0.265 0.599
F 0.291 0.213 0.522
F 0.199 0.633 0.532
F 0.619 0.543 0.522
F 0.942 0.392 0.442
F 0.788 0.714 0.362
F 0.697 0.134 0.353
F 0.634 0.864 0.272
F 0.358 0.086 0.192
F 0.458 0.375 0.121
F 0.642 0.866 0.113
F 0.969 0.197 0.113
F 0.430 0.403 0.421
F 0.442 0.892 0.442
F 0.931 0.903 0.464
F 0.117 0.042 0.362
F 0.965 0.193 0.272
F 0.458 0.372 0.263
F 0.065 0.763 0.286
F 0.745 0.473 0.192
F 0.244 0.587 0.192
F 0.072 0.767 0.099
F 0.793 0.714 0.022
F 0.700 0.134 0.031
F 0.121 0.044 0.022
Sc has 6 F at 1.99–2.05 Å; As has 5 or 6 F at 1.67–1.88 Å.

The relaxation of Sc2As3F21 on the coarser k-mesh, printed by the script:
step   energy/eV  volume/Å³  force/(eV/Å)  pressure/GPa  cycles
   1   -406.6122    765.746        0.7086          2.25      11
   2   -406.6213    753.609        0.7198          2.63      13
   3  -406.84062    750.157        0.1096           0.3      11
   4   -406.8184    746.815        0.2328        -0.104      11
   5  -406.85782    747.311        0.0539        -0.055      10
   6  -406.85664    745.468        0.0648        -0.053      11
   7  -406.85874    745.517        0.0405        -0.074      11
   8  -406.85839     746.29        0.0499        -0.054      12
   9  -406.85861    747.529        0.0621        -0.015      11
  10  -406.86011    747.258        0.0157        -0.027      12

VASP's OSZICAR for Sc2As3F21, on the final 4×4×1 k-mesh:
       N       E                     dE             d eps       ncg     rms          rms(c)
DAV:   1    -0.406956569033E+03   -0.40696E+03   -0.82235E+00  7580   0.190E+01    0.290E+00
DAV:   2    -0.406867444516E+03    0.89125E-01   -0.11489E+00  9780   0.649E+00    0.134E+00
DAV:   3    -0.406861200658E+03    0.62439E-02   -0.12336E-01 10230   0.209E+00    0.709E-01
DAV:   4    -0.406861106359E+03    0.94299E-04   -0.17042E-02  9410   0.104E+00    0.262E-01
DAV:   5    -0.406861105768E+03    0.59016E-06   -0.55445E-03 10290   0.399E-01    0.977E-02
DAV:   6    -0.406860910887E+03    0.19488E-03   -0.13465E-03  8820   0.256E-01    0.505E-02
DAV:   7    -0.406860826479E+03    0.84408E-04   -0.22507E-04  8325   0.129E-01    0.226E-02
DAV:   8    -0.406860746867E+03    0.79612E-04   -0.82110E-05  6090   0.950E-02    0.138E-02
DAV:   9    -0.406860704063E+03    0.42804E-04   -0.98098E-05  6140   0.577E-02    0.969E-03
DAV:  10    -0.406860696651E+03    0.74119E-05   -0.65099E-05  5740   0.446E-02
   1 F= -.40686070E+03 E0= -.40686070E+03  d E =-.638530E-45

ScF3, as DFT relaxed it:
Pm-3m; a 4.020, b 4.020, c 4.020, α 90.0, β 90.0, γ 90.0
Sc 1a 0.000 0.000 0.000
F 3d 0.500 0.000 0.000
Sc has 6 F at 2.01 Å.

The relaxation of ScF3 on the coarser k-mesh, printed by the script:
step  energy/eV  volume/Å³  force/(eV/Å)  pressure/GPa  cycles
   1   -39.0897     65.407             0        -0.666       8
   2  -39.09026      64.97             0         0.003      13

VASP's OSZICAR for ScF3, on the final 6×6×6 k-mesh:
       N       E                     dE             d eps       ncg     rms          rms(c)
DAV:   1    -0.391117551084E+02   -0.39112E+02   -0.61079E-01  1632   0.141E+01    0.864E-01
DAV:   2    -0.390919097210E+02    0.19845E-01   -0.29354E-02  2064   0.333E+00    0.335E-01
DAV:   3    -0.390914314848E+02    0.47824E-03   -0.44104E-03  1808   0.729E-01    0.169E-01
DAV:   4    -0.390912907561E+02    0.14073E-03   -0.81112E-04  2288   0.373E-01    0.416E-02
DAV:   5    -0.390912131799E+02    0.77576E-04   -0.10429E-04  2256   0.118E-01    0.235E-02
DAV:   6    -0.390912134330E+02   -0.25310E-06   -0.15143E-05  2304   0.779E-02    0.347E-03
DAV:   7    -0.390912011156E+02    0.12317E-04   -0.58757E-07  1248   0.807E-03    0.146E-03
DAV:   8    -0.390911990050E+02    0.21106E-05   -0.19186E-07  1312   0.615E-03    0.175E-04
DAV:   9    -0.390911986259E+02    0.37914E-06   -0.67068E-08  1008   0.404E-03
   1 F= -.39091199E+02 E0= -.39091199E+02  d E =-.122802E-53

The lowest states of the two searches for ScAsF8, in the potential:
group  atoms  Å³/atom  meV/atom
C2/c      20    15.82       0.0
P-1       20    15.82       0.0
P-1       20    16.00       0.1
P-1       40    15.70       0.4
P-1       20    15.70       0.4
P1        20    16.30       0.5
P1        40    16.30       0.5
P1        60    16.05       0.5
Cm        20    16.04       0.5
P1        20    16.35       0.5
P1        40    16.22       0.6
P1        20    16.30       0.6

The lowest of them:
P-1; a 5.426, b 5.613, c 10.763, α 75.0, β 89.5, γ 87.8
Sc 1e 0.500 0.500 0.000
Sc 1a 0.000 0.000 0.000
As 2i 0.750 0.092 0.316
F 2i 0.883 0.973 0.183
F 2i 0.499 0.939 0.294
F 2i 0.114 0.149 0.579
F 2i 0.383 0.656 0.817
F 2i 0.002 0.266 0.296
F 2i 0.750 0.277 0.944
F 2i 0.250 0.243 0.016
F 2i 0.615 0.228 0.421
Sc has 6 F at 1.99–2.03 Å; As has 6 F at 1.67–1.86 Å.

The lowest states of the two searches for ScAs2F13, in the potential:
group  atoms  Å³/atom  meV/atom
P21/m     32    14.85       0.0
P-1       32    15.14       0.1
P-1       32    14.95       0.4
Cm        32    15.40       1.1
P1        64    15.06       1.3
P-1       32    12.74       1.4
P-1       64    13.47      17.5
P-1       64    13.51      18.2
P1        32    13.59      18.6
P1        32    14.08      19.8
P1        64    13.45      20.0
P1        32    13.88      20.4

The lowest of them:
P21/m; a 7.062, b 7.502, c 9.308, α 90.0, β 105.5, γ 90.0
Sc 2a 0.000 0.500 0.000
As 2e 0.521 0.750 0.856
As 2e 0.117 0.750 0.357
F 4f 0.361 0.917 0.800
F 4f 0.717 0.916 0.928
F 2e 0.307 0.750 0.279
F 2e 0.895 0.750 0.390
F 2e 0.400 0.250 0.299
F 2e 0.504 0.250 0.969
F 4f 0.794 0.418 0.527
F 4f 0.993 0.415 0.792
F 2e 0.931 0.250 0.041
Sc has 6 F at 2.00–2.03 Å; As has 6 F at 1.67–1.87 Å.

The lowest states of the two searches for ScAs3F18, in the potential:
group  atoms  Å³/atom  meV/atom
P-1       22    12.95       0.0
P-1       22    12.95       0.0
P-1       22    12.99       1.7
P-1       22    13.00       1.7
P321      22    12.95       1.9
P321      22    12.96       1.9
P21       44    13.36       3.0
C2        22    12.97       3.1
P1        22    12.98       3.1
P1        44    12.95       3.8
P21       44    13.41       4.4
P1        22    12.90       4.7

The lowest of them:
P-1; a 5.290, b 7.324, c 8.541, α 112.7, β 106.0, γ 96.1
Sc 1c 0.000 0.500 0.000
As 1a 0.000 0.000 0.000
As 2i 0.685 0.683 0.349
F 2i 0.334 0.110 0.096
F 2i 0.250 0.491 0.858
F 2i 0.047 0.848 0.809
F 2i 0.019 0.789 0.440
F 2i 0.622 0.827 0.235
F 2i 0.408 0.172 0.482
F 2i 0.326 0.544 0.213
F 2i 0.706 0.492 0.410
F 2i 0.948 0.194 0.918
Sc has 6 F at 2.02–2.03 Å; As has 6 F at 1.67–1.88 Å.

The lowest states of the two searches for Sc2AsF11, in the potential:
group  atoms  Å³/atom  meV/atom
P-1       56    15.89       0.0
C2/m      28    16.13       0.3
C2/m      28    16.14       0.3
P1        28    16.02       0.3
P1        28    16.00       0.4
P1        28    16.18       0.4
P-1       28    16.27       0.5
P-1       28    16.33       0.5
P-1       28    16.32       0.5
P-1       28    15.61       0.6
P-1       56    15.65       0.6
C2        28    15.13       1.8

The lowest of them:
P-1; a 5.580, b 5.591, c 28.599, α 92.7, β 92.7, γ 91.6
Sc 2i 0.987 0.482 0.181
Sc 2i 0.488 0.983 0.181
Sc 2i 0.476 0.983 0.681
Sc 2i 0.977 0.484 0.682
As 2i 0.644 0.269 0.070
As 2i 0.133 0.769 0.570
F 2i 0.836 0.065 0.051
F 2i 0.238 0.234 0.181
F 2i 0.567 0.051 0.113
F 2i 0.549 0.054 0.750
F 2i 0.888 0.369 0.113
F 2i 0.226 0.737 0.166
F 2i 0.474 0.459 0.101
F 2i 0.264 0.268 0.819
F 2i 0.734 0.481 0.034
F 2i 0.741 0.238 0.198
F 2i 0.409 0.160 0.036
F 2i 0.940 0.446 0.751
F 2i 0.327 0.566 0.552
F 2i 0.727 0.734 0.682
F 2i 0.057 0.551 0.614
F 2i 0.376 0.870 0.614
F 2i 0.716 0.237 0.666
F 2i 0.962 0.959 0.602
F 2i 0.774 0.767 0.318
F 2i 0.224 0.982 0.535
F 2i 0.230 0.740 0.699
F 2i 0.899 0.659 0.536
Sc has 6 F at 2.00–2.06 Å; As has 6 F at 1.67–1.85 Å.

The lowest states of the two searches for Sc2As3F21, in the potential:
group  atoms  Å³/atom  meV/atom
C2        52    14.73       0.0
P1        52    15.47       2.6
P1        52    15.02       2.7
P1        52    14.94       3.1
P1        26    15.37       3.1
P1        26    15.51       3.2
P-1       52    15.78       3.2
P1        52    15.29       3.4
P1        26    15.31       3.5
P1        26    15.82       3.5
P1        52    15.97       3.9
P1        52    16.17       4.5

The lowest of them:
P1; a 5.557, b 5.559, c 24.808, α 90.2, β 90.2, γ 92.2
Sc 0.690 0.644 0.942
Sc 0.190 0.144 0.942
Sc 0.189 0.143 0.442
Sc 0.689 0.643 0.442
As 0.374 0.457 0.815
As 0.954 0.879 0.692
As 0.376 0.459 0.570
As 0.872 0.957 0.315
As 0.453 0.380 0.192
As 0.876 0.960 0.070
F 0.440 0.894 0.942
F 0.286 0.223 0.864
F 0.197 0.636 0.852
F 0.146 0.359 0.775
F 0.868 0.589 0.692
F 0.958 0.877 0.624
F 0.150 0.360 0.610
F 0.475 0.686 0.610
F 0.930 0.903 0.921
F 0.939 0.394 0.942
F 0.430 0.404 0.963
F 0.610 0.544 0.864
F 0.472 0.683 0.775
F 0.956 0.876 0.761
F 0.569 0.259 0.792
F 0.245 0.965 0.693
F 0.748 0.087 0.692
F 0.574 0.263 0.593
F 0.288 0.223 0.520
F 0.197 0.636 0.533
F 0.610 0.546 0.520
F 0.938 0.393 0.442
F 0.784 0.722 0.364
F 0.696 0.136 0.352
F 0.644 0.859 0.275
F 0.366 0.090 0.192
F 0.458 0.379 0.124
F 0.650 0.863 0.109
F 0.974 0.189 0.109
F 0.429 0.402 0.421
F 0.439 0.894 0.442
F 0.930 0.902 0.463
F 0.108 0.044 0.364
F 0.971 0.182 0.275
F 0.455 0.376 0.261
F 0.068 0.758 0.292
F 0.744 0.466 0.193
F 0.247 0.588 0.192
F 0.074 0.765 0.093
F 0.789 0.724 0.020
F 0.698 0.137 0.032
F 0.111 0.047 0.020
Sc has 6 F at 2.00–2.05 Å; As has 5 or 6 F at 1.66–1.85 Å.

The lowest states of the two searches for Sc3As2F19, in the potential:
group  atoms  Å³/atom  meV/atom
P-1       24    14.25       0.0
P1        48    14.28       5.2
C2        48    14.11       6.6
Pm        24    14.35       8.4
C2/c      48    13.97       9.2
C2        24    14.05      10.2
C2        24    14.05      10.2
P1        48    13.30      10.9
P1        24    14.30      11.7
P1        24    13.10      16.5
P1        48    14.08      17.0
P1        48    13.94      17.6

The lowest of them:
P-1; a 6.876, b 6.882, c 7.227, α 89.9, β 88.8, γ 90.0
Sc 2i 0.217 0.500 0.071
Sc 1a 0.000 0.000 0.000
As 1b 0.000 0.000 0.500
As 1h 0.500 0.500 0.500
F 2i 0.808 0.209 0.940
F 2i 0.002 0.754 0.494
F 2i 0.193 0.209 0.055
F 2i 0.900 0.005 0.271
F 2i 0.773 0.996 0.595
F 2i 0.064 0.503 0.839
F 2i 0.605 0.673 0.364
F 2i 0.704 0.503 0.651
F 1e 0.500 0.500 0.000
F 2i 0.607 0.326 0.368
Sc has 6 F at 2.00–2.09 Å; As has 6 F at 1.69–1.80 Å.
